# Searches of neighbouring compositions: Na4MnSiPt2Pb4CSeF36

DFT here is VASP in r²SCAN+rVV10. “The potential” is a learned interatomic potential.

The lowest states of the two searches for Na2MnSiPtPbCSeF24, in the potential:
group  atoms  Å³/atom  meV/atom
P1        64    14.19       0.0
P1        64    14.13       0.8
P1        64    14.14       1.8
P1        64    14.21       2.3
P1        64    14.14       2.5
P1        64    14.29       2.6
P1        32    13.69       8.8
P1        64    13.67       8.9
P1        32    13.68       9.2
P1        64    13.73       9.6
P1        64    14.74       9.8
P1        32    13.98      10.1

The lowest of them:
P1; a 5.171, b 9.818, c 18.936, α 104.1, β 93.8, γ 101.2
Na 0.260 0.885 0.835
Na 0.446 0.186 0.666
Na 0.023 0.507 0.203
Na 0.573 0.822 0.143
Mn 0.718 0.737 0.956
Mn 0.152 0.530 0.009
Si 0.860 0.117 0.779
Si 0.946 0.175 0.264
Pt 0.871 0.217 0.521
Pt 0.670 0.715 0.287
Pb 0.460 0.303 0.884
Pb 0.372 0.983 0.379
C 0.581 0.597 0.720
C 0.048 0.823 0.573
Se 0.359 0.423 0.438
Se 0.353 0.031 0.031
F 0.163 0.198 0.761
F 0.798 0.826 0.576
F 0.457 0.470 0.725
F 0.444 0.783 0.916
F 0.551 0.606 0.653
F 0.153 0.484 0.912
F 0.088 0.697 0.578
F 0.740 0.057 0.692
F 0.964 0.968 0.780
F 0.749 0.272 0.782
F 0.980 0.188 0.870
F 0.835 0.619 0.743
F 0.681 0.304 0.596
F 0.674 0.571 0.890
F 0.116 0.845 0.510
F 0.198 0.923 0.627
F 0.586 0.521 0.508
F 0.566 0.053 0.807
F 0.477 0.697 0.762
F 0.116 0.400 0.533
F 0.097 0.174 0.592
F 0.012 0.694 0.006
F 0.623 0.036 0.506
F 0.939 0.831 0.910
F 0.911 0.900 0.327
F 0.379 0.091 0.944
F 0.215 0.131 0.290
F 0.210 0.559 0.438
F 0.867 0.027 0.196
F 0.067 0.130 0.444
F 0.348 0.999 0.119
F 0.800 0.685 0.193
F 0.937 0.624 0.317
F 0.407 0.813 0.255
F 0.532 0.755 0.381
F 0.935 0.271 0.207
F 0.187 0.593 0.106
F 0.032 0.327 0.332
F 0.626 0.160 0.064
F 0.142 0.139 0.053
F 0.756 0.895 0.032
F 0.434 0.531 0.248
F 0.691 0.124 0.302
F 0.498 0.649 0.017
F 0.301 0.385 0.012
F 0.632 0.251 0.446
F 0.832 0.426 0.003
F 0.560 0.460 0.376
Na has 5 to 7 F at 2.18–2.62 Å; Mn has 6 F at 1.75–1.92 Å; Si has 5 or 6 F at 1.60–1.72 Å; Pt has 6 F at 1.90–1.96 Å; Pb has 8 or 9 F at 2.42–2.72 Å; C has 4 F at 1.30–1.33 Å; Se has 3 or 4 F at 1.67–1.88 Å.

The lowest states of the two searches for NaMnSiPtPbCSeF23, in the potential:
group  atoms  Å³/atom  meV/atom
P1        30    13.86       0.0
P1        30    13.83       0.0
P1        30    13.67       0.8
P1        60    13.70       1.3
P1        30    13.83       1.4
P1        30    13.94       1.5
P1        60    15.53       6.6
P1        60    15.39       8.1
P1        60    15.37       9.6
P1        60    14.65      11.9
P1        60    14.83      12.1
P1        60    14.88      12.8

The lowest of them:
P1; a 5.173, b 7.119, c 11.470, α 84.4, β 87.9, γ 81.6
Na 0.234 0.209 0.758
Mn 0.797 0.258 0.560
Si 0.319 0.718 0.675
Pt 0.605 0.015 0.310
Pb 0.237 0.582 0.354
C 0.690 0.818 0.945
Se 0.085 0.290 0.079
F 0.577 0.762 0.615
F 0.488 0.410 0.520
F 0.431 0.274 0.282
F 0.488 0.745 0.993
F 0.353 0.518 0.747
F 0.109 0.720 0.581
F 0.206 0.455 0.984
F 0.877 0.412 0.659
F 0.881 0.797 0.019
F 0.780 0.755 0.336
F 0.734 0.071 0.462
F 0.231 0.863 0.767
F 0.103 0.150 0.954
F 0.632 0.135 0.675
F 0.020 0.481 0.177
F 0.098 0.114 0.591
F 0.622 0.001 0.912
F 0.906 0.095 0.227
F 0.770 0.355 0.043
F 0.768 0.728 0.851
F 0.309 0.923 0.391
F 0.949 0.386 0.436
F 0.474 0.957 0.169
Na has 6 F at 2.25–2.46 Å; Mn has 6 F at 1.76–1.90 Å; Si has 4 F at 1.54–1.56 Å; Pt has 6 F at 1.89–1.97 Å; Pb has 6 F at 2.30–2.59 Å; C has 4 F at 1.31–1.33 Å; Se has 4 F at 1.68–1.84 Å.
